# The removal of an element for S1: Ho2Re3H18

Its self-consistent runs, the preliminary ones and those for corrections included. Energies and band edges depend on the cutoff and k-points, and different programs and functionals share no zero
| Program | Functional | Cutoff (eV) | Cell | Å³/atom | k-points | Energy (eV) | Pressure (GPa) | Largest force (eV/Å) |
| --- | --- | --- | --- | --- | --- | --- | --- | --- |
| VASP | r2scan+rvv10 (spin, 4f in the core) | 500 | Ho4Re6 | 20.255 | 9 | −453.56633 |  | 0.1620 |
| VASP | r2scan+rvv10 (4f in the core) | 600 | Ho4Re6 | 20.076 | 33 | −453.68949 | 0.075 | 0.0179 |
| VASP | r2scan+rvv10 (spin, 4f in the core) | 500 | Ho4Re6 | 35.957 | 7 | −430.26056 |  | 2.9927 |
| VASP | r2scan+rvv10 (spin, 4f in the core) | 600 | Ho4Re6 | 19.627 | 9 | −451.64655 | 8.300 | 4.1575 |
| VASP | r2scan+rvv10 (spin, 4f in the core) | 600 | Ho4Re6 | 20.086 | 16 | −453.68454 | 0.028 | 0.0296 |
| VASP | r2scan+rvv10 (spin, 4f in the core) | 600 | Ho4Re6 | 20.088 | 16 | −453.68452 | 0.015 | 0.0274 |
| VASP | r2scan+rvv10 (spin, 4f in the core) | 500 | Ho4Re6 | 20.076 | 44 | −453.61974 |  | 0.0189 |
| VASP | r2scan+rvv10 (4f in the core) | 500 | Ho4Re6 | 20.076 | 44 | −453.61974 |  | 0.0178 |
| VASP | r2scan+rvv10 (4f in the core) | 600 | Ho4Re6 | 20.076 | 72 | −453.69045 | 0.060 | 0.0108 |
| VASP | r2scan+rvv10 (spin, 4f in the core) | 500 | Ho4Re8 | 18.481 | 8 | −564.56381 |  | 0.0854 |
| VASP | r2scan+rvv10 (4f in the core) | 600 | Ho4Re8 | 18.233 | 8 | −564.68580 | 0.007 | 0.0038 |
| VASP | r2scan+rvv10 (spin, 4f in the core) | 500 | Ho4Re8 | 18.233 | 21 | −564.61155 |  | 0.0361 |
| VASP | r2scan+rvv10 (4f in the core) | 500 | Ho4Re8 | 18.233 | 21 | −564.61155 |  | 0.0358 |
| VASP | r2scan+rvv10 (4f in the core) | 600 | Ho4Re8 | 18.233 | 30 | −564.69636 | −0.072 | 0.0087 |
| VASP | r2scan+rvv10 (spin, 4f in the core) | 500 | Ho3 | 32.143 | 10 | −97.86749 |  | 0.0149 |
| VASP | r2scan+rvv10 (spin, 4f in the core) | 600 | Ho3 | 31.317 | 14 | −97.88097 | 0.026 | 0.0091 |
| VASP | r2scan+rvv10 (spin, 4f in the core) | 600 | Ho3 | 31.316 | 14 | −97.88097 | 0.026 | 0.0091 |
| VASP | r2scan+rvv10 (4f in the core) | 500 | Ho3 | 31.317 | 42 | −97.86111 |  | 0.1004 |
| VASP | r2scan+rvv10 (spin, 4f in the core) | 500 | Ho3 | 31.317 | 42 | −97.87220 |  | 0.0712 |
| VASP | r2scan+rvv10 (spin, 4f in the core) | 500 | Ho3 | 31.317 | 42 | −97.94820 |  | 0.1728 |
| VASP | r2scan+rvv10 (spin, 4f in the core) | 500 | Ho6 | 31.317 | 64 | −195.72951 |  | 0.0828 |
| VASP | r2scan+rvv10 (spin, 4f in the core) | 500 | Ho3 | 31.317 | 48 | −97.87332 |  | 0.0625 |
| VASP | r2scan+rvv10 (spin, 4f in the core) | 600 | Ho3 | 31.317 | 144 | −97.94940 | −0.303 | 0.1777 |
| VASP | r2scan+rvv10 (spin, 4f in the core) | 600 | Ho3 | 31.071 | 144 | −97.95691 | −0.003 | 0.0036 |
| VASP | r2scan+rvv10 (spin, 4f in the core) | 500 | Ho4Re6 | 20.561 | 9 | −453.33264 |  | 0.2936 |
| VASP | r2scan+rvv10 (4f in the core) | 600 | Ho4Re6 | 20.101 | 16 | −453.68435 | −0.013 | 0.0292 |
| VASP | r2scan+rvv10 (spin, 4f in the core) | 500 | Ho4Re6 | 20.076 | 9 | −453.60156 |  | 0.0717 |
| VASP | r2scan+rvv10 (4f in the core) | 600 | Ho4Re6 | 20.090 | 16 | −453.68467 | 0.030 | 0.0078 |
| VASP | r2scan+rvv10 (4f in the core) | 600 | Ho4Re6 | 20.076 | 72 | −453.69045 | 0.062 | 0.0108 |
